# A search for the first reaction for F2-1: YScAl16Hg2O28

Its self-consistent runs, the preliminary ones and those for corrections included. Energies and band edges depend on the cutoff and k-points, and different programs and functionals share no zero
| Program | Functional | Cutoff (eV) | Cell | Å³/atom | k-points | Energy (eV) | Pressure (GPa) | Largest force (eV/Å) |
| --- | --- | --- | --- | --- | --- | --- | --- | --- |
| VASP | r2scan+rvv10 (spin) | 500 | Al4O6 | 8.514 | 13 | −95.09788 |  | 0.0292 |
| VASP | r2scan+rvv10 | 600 | Al4O6 | 8.441 | 10 | −95.10422 | 0.030 | 0.0027 |
| VASP | r2scan+rvv10 | 600 | Al4O6 | 8.441 | 32 | −95.10554 | 0.064 | 0.0028 |
| VASP | r2scan+rvv10 (spin) | 500 | Hg4O4 | 16.745 | 16 | −221.33204 |  | 0.0650 |
| VASP | r2scan+rvv10 | 600 | Hg4O4 | 16.084 | 10 | −221.40338 | 0.040 | 0.0021 |
| VASP | r2scan+rvv10 | 600 | Hg4O4 | 16.084 | 36 | −221.39152 | 0.082 | 0.0040 |
| VASP | r2scan+rvv10 (spin) | 500 | Sc6Al2O12 | 11.014 | 6 | −239.67618 |  | 0.1189 |
| VASP | r2scan+rvv10 | 600 | Sc6Al2O12 | 10.898 | 6 | −239.73476 | 0.063 | 0.0097 |
| VASP | r2scan+rvv10 | 600 | Sc6Al2O12 | 10.898 | 20 | −239.73561 | 0.031 | 0.0108 |
| VASP | r2scan+rvv10 (spin) | 500 | Y12Al20O48 | 10.815 | 3 | −942.41381 |  | 0.0539 |
| VASP | r2scan+rvv10 | 600 | Y12Al20O48 | 10.757 | 3 | −942.42370 | 0.024 | 0.0019 |
| VASP | r2scan+rvv10 | 600 | Y12Al20O48 | 10.757 | 4 | −942.42467 | 0.025 | 0.0017 |
| VASP | r2scan+rvv10 | 600 | O1H2 | 650.000 | 1 | −15.06425 | −0.002 | 0.0013 |
| VASP | r2scan+rvv10 | 600 | O1H2 | 650.000 | 1 | −15.06427 | −0.002 | 0.0012 |
| VASP | r2scan+rvv10 (spin) | 500 | H24O12 | 7.553 | 6 | −189.25167 |  | 0.1471 |
| VASP | r2scan+rvv10 | 600 | H24O12 | 7.623 | 6 | −189.36404 | 0.038 | 0.0119 |
| VASP | r2scan+rvv10 | 600 | H24O12 | 7.623 | 16 | −189.36406 | −0.232 | 0.0119 |
| VASP | r2scan+rvv10 (spin) | 500 | H24O12 | 7.799 | 6 | −189.14530 |  | 0.1302 |
| VASP | r2scan+rvv10 | 600 | H24O12 | 7.701 | 6 | −189.29033 | 0.054 | 0.0072 |
| VASP | r2scan+rvv10 | 600 | H24O12 | 7.701 | 18 | −189.29000 | −0.189 | 0.0077 |
| VASP | r2scan+rvv10 (spin) | 500 | H8O4 | 6.227 | 12 | −63.04217 |  | 0.1829 |
| VASP | r2scan+rvv10 | 600 | H8O4 | 6.065 | 12 | −63.09342 | 0.128 | 0.0228 |
| VASP | r2scan+rvv10 | 600 | H8O4 | 6.065 | 40 | −63.09322 | −0.156 | 0.0229 |
| VASP | r2scan+rvv10 (spin) | 500 | Al4H4O8 | 7.366 | 18 | −127.34378 |  | 0.1773 |
| VASP | r2scan+rvv10 | 600 | Al4H4O8 | 7.278 | 12 | −127.36646 | 0.028 | 0.0210 |
| VASP | r2scan+rvv10 | 600 | Al4H4O8 | 7.278 | 42 | −127.36752 | 0.033 | 0.0212 |
| VASP | r2scan+rvv10 (spin) | 500 | Sc16O24 | 11.878 | 4 | −512.31870 |  | 0.0277 |
| VASP | r2scan+rvv10 | 600 | Sc16O24 | 11.799 | 3 | −512.43558 | 0.030 | 0.0024 |
| VASP | r2scan+rvv10 | 600 | Sc16O24 | 11.799 | 8 | −512.43739 | 0.024 | 0.0014 |
| VASP | r2scan+rvv10 (spin) | 500 | Y12Sc8Al12O48 | 11.710 | 3 | −1007.79977 |  | 0.0625 |
| VASP | r2scan+rvv10 | 600 | Y12Sc8Al12O48 | 11.641 | 3 | −1007.85633 | 0.042 | 0.0033 |
| VASP | r2scan+rvv10 | 600 | Y12Sc8Al12O48 | 11.641 | 4 | −1007.85302 | 0.015 | 0.0037 |
